# Thermal expansion and heat capacity: NaZn2AsSe, polymorph F2-1

The nominal charges in NaZn2AsSe are Na +1, Zn +2, As -3 and Se -2.

Thermal expansion and heat capacity of polymorph F2-1, from harmonic phonons in the learned potential
| At 300 K | Value | Error bar | The bar covers |
| --- | --- | --- | --- |
| Volume expansion, first order (10⁻⁶/K) | 51.0 | ±5.6 | supercell, mesh and strain; the two theories; the overall force ratio to DFT |
| Volume expansion, quasi-harmonic over volume (10⁻⁶/K) | 54.8 | ±5.8 | the two theories; the fit's range; the overall force ratio to DFT |
| Grüneisen parameter, αBV/Cv | 1.14 | ±0.09 | supercell, mesh and strain; the two theories; the overall force ratio to DFT |
| Cp (J/(K mol of atoms)) | 24.22 | ±0.09 | supercell, mesh and strain; the expansion's bar |
| Vibrational entropy (J/(K mol of atoms)) | 38.02 | ±0.61 | supercell, mesh and strain; the overall force ratio to DFT |
| Static bulk modulus (GPa) | 41.3 | ±2.0 | supercell, mesh and strain; the overall force ratio to DFT |
| Bulk modulus, quasi-harmonic over volume (GPa) | 38.3 | ±1.8 | the fit's range; the overall force ratio to DFT |
| Cp (J/(g K)) | 0.394 | ±0.001 | supercell, mesh and strain; the expansion's bar |
| Debye temperature of the hot limit, from the mean square frequency (K) | 293 | not calculated | nothing |

Linear expansion of F2-1 at 300 K, to first order (10⁻⁶/K)
| Run | Along a | Along b | Along c | Least principal value | Middle | Greatest |
| --- | --- | --- | --- | --- | --- | --- |
| Main | 10.9 | 10.9 | 29.1 | 10.9 | 10.9 | 29.1 |
| Repeated with other settings | 11.1 | 11.1 | 28.7 | 11.1 | 11.1 | 28.8 |

Against temperature
| T (K) | Volume expansion, first order (10⁻⁶/K) | Volume expansion, quasi-harmonic over volume (10⁻⁶/K) | Cp, first order (J/(g K)) | Bulk modulus, quasi-harmonic over volume (GPa) |
| --- | --- | --- | --- | --- |
| 100 | 36.6 | 37.6 | 0.286 | 40.2 |
| 200 | 48.2 | 50.5 | 0.370 | 39.3 |
| 300 | 51.0 | 54.8 | 0.394 | 38.3 |
| 400 | 52.1 | 57.4 | 0.404 | 37.3 |
| 600 | 52.8 | 61.6 | 0.415 | 35.3 |
| 900 | 53.2 | 67.9 | 0.425 | 32.2 |

Sources of the error bar on the first-order volume expansion of F2-1, added in quadrature
| Source | Arithmetic | Change (10⁻⁶/K) |
| --- | --- | --- |
| supercell, mesh and strain | 51.02 − 51.01 | 0.01 |
| the two theories | 54.79 − 51.01 | 3.78 |
| the overall force ratio to DFT | 51.01 × (1.05²/1.02 − 1) | 4.13 |

Limits and warnings
No bar covers anharmonicity beyond the quasi-harmonic level or the functional's error. The test against DFT enters only as overall ratios of the forces in a fixed cell, and strains nothing, so the potential's error can be far over these bars, most of all in the bulk modulus.
In F2-1 46% of the rms force at 600 K isn't harmonic, so its values at that temperature and above are rough.
No separate long-range electric term is added to the phonons, so the splitting of longitudinal from transverse optical modes is missing at Γ and rough near it.
Values above room temperature assume that the phase survives.

Wall time and hardware
The relaxation and the phonons at rest, under strain and at each volume, with their tests, in the learned potential, for F2-1 (30 atoms in the cell): 31 s on one H100 and 20 CPU cores, both shared with up to five other calculations.
